# More states and competing phases in DFT: Ba4SnW3O14

DFT here is VASP in r²SCAN+rVV10.

Ba4SnW2O12, as DFT relaxed it:
R-3m; a 5.750, b 5.750, c 27.893, α 90.0, β 90.0, γ 120.0
Ba 6c 0.667 0.333 0.200
Ba 6c 0.667 0.333 0.043
Sn 3a 0.000 0.000 0.000
W 6c 0.333 0.667 0.245
O 18h 0.175 0.825 0.213
O 18h 0.171 0.829 0.042
Ba has 12 O at 2.77–3.07 Å; Sn has 6 O at 2.07 Å; W has 6 O at 1.82–2.06 Å.

The relaxation of Ba4SnW2O12 on the coarser k-mesh, printed by the script:
step   energy/eV  volume/Å³  force/(eV/Å)  pressure/GPa  cycles
   1  -363.84945    263.449        0.2512         1.719      11
   2  -363.86992     266.22        0.0243         0.045      21
   3  -363.86984    266.236        0.0087         0.049      19

VASP's OSZICAR for Ba4SnW2O12, on the final 5×5×3 k-mesh:
       N       E                     dE             d eps       ncg     rms          rms(c)
DAV:   1    -0.364152922596E+03   -0.36415E+03   -0.57144E+00  8432   0.165E+01    0.652E+01
DAV:   2    -0.363874362425E+03    0.27856E+00   -0.91601E-01  9414   0.884E+00    0.370E+01
DAV:   3    -0.363888283262E+03   -0.13921E-01   -0.17352E-01  9096   0.429E+00    0.720E+00
DAV:   4    -0.363869700673E+03    0.18583E-01   -0.48243E-02  9386   0.227E+00    0.698E-01
DAV:   5    -0.363870904781E+03   -0.12041E-02   -0.15724E-02  9288   0.729E-01    0.645E-01
DAV:   6    -0.363870764902E+03    0.13988E-03   -0.19698E-03  9162   0.495E-01    0.124E-01
DAV:   7    -0.363870746701E+03    0.18201E-04   -0.66896E-04  8816   0.195E-01    0.204E-01
DAV:   8    -0.363870700782E+03    0.45920E-04   -0.24978E-04  8588   0.135E-01    0.297E-02
DAV:   9    -0.363870697269E+03    0.35123E-05   -0.51565E-05  7416   0.424E-02
   1 F= -.36387070E+03 E0= -.36387070E+03  d E =-.641145E-19

Ba3W2O9, as DFT relaxed it:
C2; a 9.911, b 5.725, c 7.673, α 90.0, β 115.5, γ 90.0
Ba 2b 0.000 0.591 0.500
Ba 4c 0.788 0.592 0.864
W 4c 0.395 0.593 0.684
O 4c 0.752 0.329 0.497
O 4c 0.017 0.851 0.813
O 4c 0.982 0.328 0.184
O 4c 0.721 0.589 0.186
O 2b 0.000 0.086 0.500
Ba has 12 O at 2.76–3.08 Å; W has 6 O at 1.81–2.14 Å.

The relaxation of Ba3W2O9 on the coarser k-mesh, printed by the script:
step   energy/eV  volume/Å³  force/(eV/Å)  pressure/GPa  cycles
   1     -282.05    194.667        0.2403         1.477       9
   2  -282.06072    196.397        0.0162         0.119      17
   3  -282.06087    196.528        0.0122        -0.019      16

VASP's OSZICAR for Ba3W2O9, on the final 5×5×4 k-mesh:
       N       E                     dE             d eps       ncg     rms          rms(c)
DAV:   1    -0.282130582906E+03   -0.28213E+03   -0.37410E+00  7344   0.137E+01    0.617E+01
DAV:   2    -0.282066898748E+03    0.63684E-01   -0.30164E-01  9456   0.639E+00    0.369E+01
DAV:   3    -0.282078381686E+03   -0.11483E-01   -0.89177E-02  8488   0.261E+00    0.378E+00
DAV:   4    -0.282060864862E+03    0.17517E-01   -0.32873E-02  8808   0.171E+00    0.415E-01
DAV:   5    -0.282061502571E+03   -0.63771E-03   -0.64015E-03  8000   0.517E-01    0.874E-01
DAV:   6    -0.282061313685E+03    0.18889E-03   -0.94507E-04  9064   0.288E-01    0.147E-01
DAV:   7    -0.282061244083E+03    0.69601E-04   -0.23891E-04  7656   0.957E-02    0.279E-01
DAV:   8    -0.282061237909E+03    0.61740E-05   -0.73793E-05  8096   0.500E-02    0.186E-02
DAV:   9    -0.282061234326E+03    0.35837E-05   -0.49433E-06  4472   0.258E-02
   1 F= -.28206123E+03 E0= -.28206123E+03  d E =-.343710E-52

SnO2, as DFT relaxed it:
P42/mnm; a 4.747, b 4.747, c 3.201, α 90.0, β 90.0, γ 90.0
Sn 2a 0.500 0.500 0.500
O 4f 0.194 0.806 0.500
Sn has 6 O at 2.05–2.06 Å.

The relaxation of SnO2 on the coarser k-mesh, printed by the script:
step  energy/eV  volume/Å³  force/(eV/Å)  pressure/GPa  cycles
   1  -83.33598     72.544         0.046        -0.988       8
   2  -83.33777      72.13        0.0026         0.104       9

VASP's OSZICAR for SnO2, on the final 7×5×5 k-mesh:
       N       E                     dE             d eps       ncg     rms          rms(c)
DAV:   1    -0.833416148741E+02   -0.83342E+02   -0.18759E+00  4016   0.265E+01    0.229E+00
DAV:   2    -0.833385747017E+02    0.30402E-02   -0.94885E-02  3664   0.938E+00    0.171E+00
DAV:   3    -0.833402067233E+02   -0.16320E-02   -0.10046E-02  3616   0.102E+00    0.632E-01
DAV:   4    -0.833404469139E+02   -0.24019E-03   -0.78772E-04  3856   0.850E-01    0.641E-02
DAV:   5    -0.833404718784E+02   -0.24964E-04   -0.13516E-04  3952   0.106E-01    0.181E-02
DAV:   6    -0.833404690426E+02    0.28358E-05   -0.40354E-06  3344   0.113E-01    0.560E-03
DAV:   7    -0.833404681976E+02    0.84496E-06   -0.51600E-07  2208   0.148E-02
   1 F= -.83340468E+02 E0= -.83340468E+02  d E =-.139619E-38

SnO, as DFT relaxed it:
P4/nmm (origin choice 1); a 3.799, b 3.799, c 4.788, α 90.0, β 90.0, γ 90.0
Sn 2c 0.000 0.500 0.240
O 2a 0.500 0.500 0.000
Sn has 4 O at 2.22 Å.

The relaxation of SnO on the coarser k-mesh, printed by the script:
step  energy/eV  volume/Å³  force/(eV/Å)  pressure/GPa  cycles
   1  -65.83382     72.066        0.0742        -1.022      11
   2  -65.84218     70.632        0.0673        -0.401      12
   3  -65.84531     68.725        0.0149         0.218      12
   4  -65.84552     69.125        0.0035         0.001      12

VASP's OSZICAR for SnO, on the final 6×6×5 k-mesh:
       N       E                     dE             d eps       ncg     rms          rms(c)
DAV:   1    -0.658353392917E+02   -0.65835E+02   -0.11256E+00  4432   0.157E+01    0.975E-01
DAV:   2    -0.658415168372E+02   -0.61775E-02   -0.51910E-02  4096   0.167E+00    0.661E-01
DAV:   3    -0.658473968001E+02   -0.58800E-02   -0.17472E-02  3952   0.863E-01    0.191E-01
DAV:   4    -0.658477491222E+02   -0.35232E-03   -0.22285E-03  4688   0.308E-01    0.514E-02
DAV:   5    -0.658476637925E+02    0.85330E-04   -0.14017E-04  3824   0.171E-01    0.175E-02
DAV:   6    -0.658476403428E+02    0.23450E-04   -0.19317E-05  4736   0.395E-02    0.125E-02
DAV:   7    -0.658475743525E+02    0.65990E-04   -0.21989E-05  3824   0.328E-02    0.446E-03
DAV:   8    -0.658475867067E+02   -0.12354E-04   -0.12115E-06  3472   0.986E-03    0.109E-03
DAV:   9    -0.658475854841E+02    0.12226E-05   -0.15871E-07  2640   0.536E-03    0.529E-04
DAV:  10    -0.658475856273E+02   -0.14314E-06   -0.83476E-08  2720   0.489E-03
   1 F= -.65847586E+02 E0= -.65847547E+02  d E =-.764038E-04

W, as DFT relaxed it:
Im-3m; a 3.160, b 3.160, c 3.160, α 90.0, β 90.0, γ 90.0
W 2a 0.000 0.000 0.000
W has 14 neighbours at 2.74–3.16 Å.

The relaxation of W on the coarser k-mesh, printed by the script:
step  energy/eV  volume/Å³  force/(eV/Å)  pressure/GPa  cycles
   1   -53.1346     15.936             0        -3.016       8
   2  -53.13611     15.781             0         0.165      10

VASP's OSZICAR for W, on the final 15×15×15 k-mesh:
       N       E                     dE             d eps       ncg     rms          rms(c)
DAV:   1    -0.531470121218E+02   -0.53147E+02   -0.43637E-01  5776   0.485E+00    0.393E+01
DAV:   2    -0.531455576966E+02    0.14544E-02   -0.21260E-03  7520   0.338E-01    0.241E+01
DAV:   3    -0.531460057843E+02   -0.44809E-03   -0.28137E-03  6280   0.380E-01    0.131E+00
DAV:   4    -0.531458950771E+02    0.11071E-03   -0.52599E-05  6656   0.683E-02    0.597E-01
DAV:   5    -0.531458836654E+02    0.11412E-04   -0.27199E-05  6784   0.402E-02    0.175E-01
DAV:   6    -0.531458800150E+02    0.36503E-05   -0.74994E-07  6784   0.738E-03    0.674E-02
DAV:   7    -0.531458808713E+02   -0.85630E-06   -0.43110E-08  3656   0.133E-03    0.324E-03
DAV:   8    -0.531458808229E+02    0.48418E-07   -0.33544E-09  3464   0.391E-04
   1 F= -.53145881E+02 E0= -.53145492E+02  d E =-.778646E-03

Ba2Sn3O8, as DFT relaxed it:
C2/m; a 12.564, b 6.472, c 5.466, α 90.0, β 110.0, γ 90.0
Ba 4i 0.782 0.500 0.332
Sn 2c 0.000 0.000 0.500
Sn 4g 0.000 0.259 0.000
O 4i 0.605 0.000 0.980
O 4i 0.592 0.500 0.903
O 8j 0.907 0.783 0.614
Ba has 6 O at 2.56–2.86 Å; Sn has 6 O at 2.05–2.20 Å.

The relaxation of Ba2Sn3O8 on the coarser k-mesh, printed by the script:
step   energy/eV  volume/Å³  force/(eV/Å)  pressure/GPa  cycles
   1  -204.16987    210.605        0.0882        -0.881      13
   2  -204.17699    208.872        0.0079         0.028      11

VASP's OSZICAR for Ba2Sn3O8, on the final 5×4×4 k-mesh:
       N       E                     dE             d eps       ncg     rms          rms(c)
DAV:   1    -0.204164281682E+03   -0.20416E+03   -0.34469E+00  7396   0.296E+01    0.300E+00
DAV:   2    -0.204176046168E+03   -0.11764E-01   -0.34564E-01  7868   0.102E+01    0.177E+00
DAV:   3    -0.204178861819E+03   -0.28157E-02   -0.99301E-02  7882   0.608E+00    0.608E-01
DAV:   4    -0.204178975013E+03   -0.11319E-03   -0.20129E-02  7884   0.187E+00    0.771E-01
DAV:   5    -0.204179432989E+03   -0.45798E-03   -0.15043E-03  7884   0.542E-01    0.545E-01
DAV:   6    -0.204177665598E+03    0.17674E-02   -0.90928E-03  7428   0.234E+00    0.139E-01
DAV:   7    -0.204177759846E+03   -0.94247E-04   -0.13557E-03  7860   0.417E-01    0.147E-01
DAV:   8    -0.204177751464E+03    0.83814E-05   -0.58497E-05  5940   0.141E-01    0.800E-02
DAV:   9    -0.204177737310E+03    0.14154E-04   -0.30706E-04  7436   0.443E-01    0.911E-02
DAV:  10    -0.204177729552E+03    0.77584E-05   -0.48898E-05  5900   0.161E-01    0.240E-02
DAV:  11    -0.204177729988E+03   -0.43625E-06   -0.15695E-05  4612   0.406E-02
   1 F= -.20417773E+03 E0= -.20417773E+03  d E =-.538870E-25

Ba3Sn2O7, as DFT relaxed it:
Cmcm; a 21.472, b 5.846, c 5.864, α 90.0, β 90.0, γ 90.0
Ba 8g 0.185 0.250 0.750
Ba 4c 0.000 0.750 0.250
Sn 8g 0.096 0.250 0.250
O 8e 0.095 0.000 0.000
O 8e 0.095 0.500 0.500
O 8g 0.192 0.249 0.250
O 4c 0.000 0.749 0.750
Ba has 9 or 12 O at 2.63–2.94 Å; Sn has 6 O at 2.06–2.07 Å.

The relaxation of Ba3Sn2O7 on the coarser k-mesh, printed by the script:
step   energy/eV  volume/Å³  force/(eV/Å)  pressure/GPa  cycles
   1  -405.16377    371.061        0.0412        -1.099      11
   2  -405.17502    368.011        0.0043         0.029      12

VASP's OSZICAR for Ba3Sn2O7, on the final 4×4×2 k-mesh:
       N       E                     dE             d eps       ncg     rms          rms(c)
DAV:   1    -0.405399417562E+03   -0.40540E+03   -0.78250E+00  6888   0.248E+01    0.326E+00
DAV:   2    -0.405321026016E+03    0.78392E-01   -0.87805E-01  7776   0.133E+01    0.160E+00
DAV:   3    -0.405309025397E+03    0.12001E-01   -0.29646E-01  7896   0.529E+00    0.109E+00
DAV:   4    -0.405308484727E+03    0.54067E-03   -0.46136E-02  7920   0.240E+00    0.111E+00
DAV:   5    -0.405314690706E+03   -0.62060E-02   -0.13000E-02  7880   0.120E+00    0.680E-01
DAV:   6    -0.405307093773E+03    0.75969E-02   -0.27594E-02  7608   0.223E+00    0.152E-01
DAV:   7    -0.405307653170E+03   -0.55940E-03   -0.57289E-03  7552   0.499E-01    0.260E-01
DAV:   8    -0.405307654487E+03   -0.13175E-05   -0.49053E-04  7256   0.254E-01    0.219E-01
DAV:   9    -0.405307608824E+03    0.45663E-04   -0.86690E-05  5568   0.165E-01    0.122E-01
DAV:  10    -0.405307773080E+03   -0.16426E-03   -0.12567E-03  7440   0.551E-01    0.192E-01
DAV:  11    -0.405307658577E+03    0.11450E-03   -0.21187E-04  6024   0.213E-01    0.146E-01
DAV:  12    -0.405307624499E+03    0.34078E-04   -0.44223E-05  4544   0.875E-02    0.953E-02
DAV:  13    -0.405307619915E+03    0.45843E-05   -0.16681E-04  5464   0.100E-01    0.244E-02
DAV:  14    -0.405307621454E+03   -0.15388E-05   -0.24290E-05  4168   0.517E-02
   1 F= -.40530762E+03 E0= -.40530762E+03  d E =-.490428E-26

Ba4Sn3O10, as DFT relaxed it:
I4/mmm; a 4.131, b 4.131, c 29.741, α 90.0, β 90.0, γ 90.0
Ba 4e 0.500 0.500 0.797
Ba 4e 0.500 0.500 0.931
Sn 2a 0.000 0.000 0.000
Sn 4e 0.500 0.500 0.639
O 8g 0.500 0.000 0.862
O 4e 0.500 0.500 0.569
O 4e 0.500 0.500 0.708
O 4c 0.000 0.500 0.000
Ba has 9 or 12 O at 2.64–2.92 Å; Sn has 6 O at 2.06–2.07 Å.

The relaxation of Ba4Sn3O10 on the coarser k-mesh, printed by the script:
step   energy/eV  volume/Å³  force/(eV/Å)  pressure/GPa  cycles
   1    -284.355    255.565        0.1155        -0.993      10
   2  -284.36517    253.755        0.0063         0.038      11

VASP's OSZICAR for Ba4Sn3O10, on the final 6×6×2 k-mesh:
       N       E                     dE             d eps       ncg     rms          rms(c)
DAV:   1    -0.284404381868E+03   -0.28440E+03   -0.48150E+00  6992   0.257E+01    0.328E+00
DAV:   2    -0.284370157852E+03    0.34224E-01   -0.48573E-01  7840   0.118E+01    0.179E+00
DAV:   3    -0.284370370679E+03   -0.21283E-03   -0.17568E-01  7888   0.448E+00    0.104E+00
DAV:   4    -0.284369404865E+03    0.96581E-03   -0.25107E-02  7896   0.208E+00    0.921E-01
DAV:   5    -0.284371859008E+03   -0.24541E-02   -0.40250E-03  7896   0.821E-01    0.370E-01
DAV:   6    -0.284368399557E+03    0.34595E-02   -0.10954E-02  7472   0.147E+00    0.731E-02
DAV:   7    -0.284368602348E+03   -0.20279E-03   -0.20757E-03  7712   0.320E-01    0.836E-02
DAV:   8    -0.284368596634E+03    0.57144E-05   -0.15094E-04  6776   0.150E-01    0.593E-02
DAV:   9    -0.284368589279E+03    0.73551E-05   -0.14671E-05  4384   0.616E-02    0.478E-02
DAV:  10    -0.284368718998E+03   -0.12972E-03   -0.84059E-04  7144   0.490E-01    0.150E-01
DAV:  11    -0.284368641753E+03    0.77245E-04   -0.12730E-04  6536   0.162E-01    0.110E-01
DAV:  12    -0.284368619842E+03    0.21911E-04   -0.25989E-05  4480   0.721E-02    0.774E-02
DAV:  13    -0.284368606169E+03    0.13674E-04   -0.89423E-05  5408   0.927E-02    0.276E-02
DAV:  14    -0.284368604965E+03    0.12038E-05   -0.96197E-06  3800   0.451E-02
   1 F= -.28436860E+03 E0= -.28436860E+03  d E =-.350214E-31
